# The study of a defect in HSE06 for S2: ErAs3O9

Its self-consistent runs, the preliminary ones and those for corrections included. Energies and band edges depend on the cutoff and k-points, and different programs and functionals share no zero. A gap that is reported also takes in k-points off these meshes
| Program | Functional | Cutoff (eV) | Cell | Å³/atom | k-points | Energy (eV) | Band edges on its mesh (eV) | Pressure (GPa) | Largest force (eV/Å) |
| --- | --- | --- | --- | --- | --- | --- | --- | --- | --- |
| VASP | r2scan (4f in the core) | 600 | Er2As6O18 | 11.323 | 10 | −312.20342 |  | 1.268 | 0.0420 |
| VASP | r2scan (4f in the core) | 600 | Er2As6O18 | 11.323 | 27 | −312.20391 |  | 1.291 | 0.0402 |
| VASP | r2scan (4f in the core) | 600 | Er2As6O18 | 11.323 | 27 | −312.20390 |  | 1.280 | 0.0462 |
| VASP | r2scan (4f in the core) | 600 | Er2As6O18 | 11.323 | 27 | −312.20390 |  | 1.279 | 0.0463 |
| Our DFT code | hse06 (4f in the core) | 500 | Er2As6O18 | 11.323 | 10 | −49066.36290 | 6.6102 12.2569 |  |  |
| VASP | r2scan (4f in the core) | 600 | Er2As6O18 | 11.323 | 14 | −312.20368 |  | 1.289 | 0.0402 |
| VASP | r2scan (4f in the core) | 420 | Er2As6O18 | 11.323 | 14 | −312.12483 |  | −1.896 | 0.0735 |
| VASP | r2scan+rvv10 (4f in the core) | 420 | Er2As6O18 | 11.323 | 14 | −307.93987 |  | −2.938 | 0.0787 |
| VASP | hse06 (4f in the core) | 420 | Er2As6O18 | 11.323 | 3 | −215.55748 |  |  |  |
| Our DFT code | hse06 (4f in the core) | 500 | Er2As6O18 | 11.323 | 3 | −49066.36007 | 6.6103 12.2583 |  |  |
| Our DFT code | pbesol (4f in the core) | 500 | Er2As6O18 | 11.323 | 10 | −55579.88611 | 7.6793 11.1558 | 2.673 | 0.2644 |
| Our DFT code | pbesol (4f in the core) | 500 | Er2As6O18 | 11.323 | 27 | −55579.88629 | 7.6793 11.1558 | 2.673 | 0.2644 |
| Our DFT code | pbesol (4f in the core) | 500 | Er2As6O18 | 11.323 | 27 | −55579.88629 | 7.6793 11.1558 |  |  |
| Our DFT code | pbesol (4f in the core) | 500 | Er2As6O18 | 11.323 | 19 | −55579.88615 | 7.6793 11.1558 |  |  |

Its other runs
| Program | Run | Functional | Cutoff or basis | Atoms | k-mesh | Charge | Energy (eV) | Levels round the gap (eV) |
| --- | --- | --- | --- | --- | --- | --- | --- | --- |
| VASP | supercell | pbesol | 300 eV | 78 | one point |  | −537.17247 | 2.752 2.773 6.552 6.883 |
| VASP | supercell | pbesol | 300 eV | 78 | one point | +2 | −535.96658 | 2.778 2.787 4.300 6.549 |
| VASP | supercell | pbesol | 300 eV | 78 | one point |  | −529.24321 | 2.845 2.990 6.513 6.574 |
| VASP | supercell | pbesol | 300 eV | 78 | one point |  | −529.24142 | 2.843 2.993 6.515 6.573 |
| VASP | supercell | pbesol | 300 eV | 78 | one point |  | −529.24107 | 2.841 3.001 6.517 6.588 |
| VASP | supercell | pbesol | 300 eV | 78 | one point |  | −529.24270 | 2.845 3.001 6.517 6.580 |
| VASP | supercell | pbesol | 300 eV | 78 | one point |  | −529.24295 | 2.842 2.995 6.516 6.576 |
| VASP | supercell | pbesol | 300 eV | 78 | one point | -2 | −517.60254 | 3.187 4.949 6.579 6.818 |
| VASP | supercell | pbesol | 300 eV | 78 | one point | -2 | −517.56939 | 3.137 4.923 6.522 6.776 |
| VASP | supercell | pbesol | 300 eV | 78 | one point | -2 | −517.60072 | 3.200 4.922 6.623 6.690 |
| VASP | supercell | pbesol | 300 eV | 78 | one point | -2 | −517.48453 | 3.204 5.082 6.615 6.726 |
| VASP | supercell | pbesol | 300 eV | 78 | one point | -2 | −517.56126 | 3.144 4.939 6.550 6.728 |
| VASP | supercell | pbesol | 300 eV | 78 | one point | -4 | −505.90369 | 4.868 5.055 6.784 6.945 |
| VASP | supercell | pbesol | 300 eV | 78 | one point | -4 | −506.12044 | 4.796 4.893 6.768 6.947 |
| VASP | supercell | pbesol | 300 eV | 78 | one point | -4 | −505.87369 | 4.875 5.061 6.741 6.912 |
| VASP | supercell | pbesol | 300 eV | 78 | one point | -4 | −506.00477 | 4.352 4.954 6.714 6.845 |
| VASP | supercell | pbesol | 300 eV | 78 | one point | -4 | −506.36784 | 4.555 4.662 6.714 6.867 |
| VASP | supercell | pbesol | 300 eV | 78 | one point | -3 | −511.36960 | 4.878 5.586 6.695 6.881; 3.287 4.885 5.975 6.714 |
| VASP | supercell | pbesol | 300 eV | 78 | one point | -3 | −511.47852 | 4.746 5.297 6.718 6.879; 3.306 4.755 5.710 6.734 |
| VASP | supercell | pbesol | 300 eV | 78 | one point | -3 | −511.37452 | 4.874 5.573 6.697 6.880; 3.277 4.881 5.962 6.715 |
| VASP | supercell | pbesol | 300 eV | 78 | one point | -1 | −523.00484 | 3.046 5.619 6.587 6.719; 2.941 3.075 6.012 6.615 |
| VASP | supercell | pbesol | 300 eV | 78 | one point | -1 | −522.94325 | 3.109 5.475 6.518 6.782; 2.907 3.130 5.910 6.533 |
| VASP | supercell | pbesol | 300 eV | 78 | one point | -1 | −523.00636 | 3.050 5.603 6.589 6.721; 2.942 3.079 6.000 6.616 |
| VASP | supercell | pbesol | 300 eV | 78 | one point | +1 | −532.37686 | 2.800 3.094 6.486 6.546; 2.794 2.810 3.364 6.532 |
| VASP | supercell | pbesol | 300 eV | 78 | one point | +1 | −532.37409 | 2.804 3.062 6.479 6.536; 2.801 2.815 3.331 6.525 |
| VASP | supercell | pbesol | 300 eV | 78 | one point | +1 | −532.37415 | 2.797 3.083 6.491 6.529; 2.797 2.807 3.355 6.535 |
| VASP | supercell | r2scan+rvv10 | 420 eV | 78 | one point |  | −923.77906 | 2.026 2.036 6.615 6.956 |
| VASP | supercell | r2scan+rvv10 | 420 eV | 78 | one point | +2 | −901.34778 | 2.039 2.053 4.162 6.585 |
| VASP | supercell | r2scan+rvv10 | 420 eV | 78 | one point |  | −895.55511 | 2.126 2.384 6.487 6.528 |
| VASP | supercell | r2scan+rvv10 | 420 eV | 78 | one point | -2 | −884.68198 | 2.515 4.269 6.497 6.830 |
| VASP | supercell | r2scan+rvv10 | 420 eV | 78 | one point | -4 | −874.18824 | 3.925 4.029 6.798 6.973 |
| VASP | supercell | r2scan+rvv10 | 420 eV | 78 | one point | -3 | −878.86812 | 4.106 4.618 6.796 6.978; 2.755 4.117 5.540 6.818 |
| VASP | supercell | r2scan+rvv10 | 420 eV | 78 | one point | -1 | −889.68063 | 2.434 4.937 6.579 6.771; 2.233 2.462 5.901 6.627 |
| VASP | supercell | r2scan+rvv10 | 420 eV | 78 | one point | +1 | −898.23980 | 2.108 2.565 6.517 6.572; 2.106 2.119 3.206 6.591 |
| VASP | supercell | pbesol | 300 eV | 78 | one point |  | −537.17186 | 2.752 2.771 6.553 6.886 |
| VASP | supercell | hse06 | 420 eV | 78 | one point | +2 | −644.26323 | 1.176 1.185 2.730 4.478 |
| VASP | supercell | hse06 | 420 eV | 78 | one point |  | −647.12588 | 1.170 1.179 7.051 7.403 |
| VASP | supercell | hse06 | 420 eV | 78 | one point | +1 | −641.30340 | 1.249 1.988 6.939 6.994; 1.243 1.261 3.318 7.025 |
| VASP | supercell | hse06 | 420 eV | 78 | one point |  | −638.79090 | 1.263 1.793 6.889 6.929 |
| VASP | supercell | hse06 | 420 eV | 78 | one point | -1 | −632.84578 | 1.828 4.488 6.980 7.208; 1.403 1.861 6.263 7.035 |
| VASP | supercell | hse06 | 420 eV | 78 | one point | -2 | −627.86365 | 1.916 3.740 6.904 7.271 |
| VASP | supercell | hse06 | 420 eV | 78 | one point | -3 | −621.88487 | 3.558 4.126 7.075 7.234; 2.184 3.569 5.859 7.259 |
| VASP | supercell | hse06 | 420 eV | 78 | one point | -4 | −617.24072 | 3.357 3.465 4.548 7.238 |
